# A pull to the peak of the stress for S3: Na4Li4In5Cu5P6

Its self-consistent runs, the preliminary ones and those for corrections included. Energies and band edges depend on the cutoff and k-points, and different programs and functionals share no zero
| Program | Functional | Cutoff (eV) | Cell | Å³/atom | k-points | Energy (eV) | Pressure (GPa) | Largest force (eV/Å) |
| --- | --- | --- | --- | --- | --- | --- | --- | --- |
| Our DFT code | r2scan+rvv10 | 500 | Na8Li8Cu10In10P12 | 18.363 | 28 | −145069.48183 | 0.002 | 0.0043 |
| Our DFT code | r2scan+rvv10 | 500 | Na8Li8Cu10In10P12 | 18.363 | 52 | −145069.48141 | 0.003 | 0.0112 |
| Our DFT code | r2scan+rvv10 | 500 | Na8Li8Cu10In10P12 | 18.443 | 50 | −145069.46651 | −0.168 | 0.0019 |
| Our DFT code | r2scan+rvv10 | 500 | Na8Li8Cu10In10P12 | 18.628 | 50 | −145069.44457 | −0.713 | 0.0012 |
| Our DFT code | r2scan+rvv10 | 500 | Na8Li8Cu10In10P12 | 18.628 | 50 | −145069.44291 | −0.629 | 0.0015 |
| Our DFT code | r2scan+rvv10 | 500 | Na8Li8Cu10In10P12 | 18.442 | 50 | −145069.44876 | −0.147 | 0.0008 |
| Our DFT code | r2scan+rvv10 | 500 | Na8Li8Cu10In10P12 | 18.442 | 50 | −145069.45018 | −0.170 | 0.0007 |
| Our DFT code | r2scan+rvv10 | 500 | Na8Li8Cu10In10P12 | 18.442 | 50 | −145069.44845 | −0.185 | 0.0012 |
| Our DFT code | r2scan+rvv10 | 500 | Na8Li8Cu10In10P12 | 18.460 | 50 | −145069.46729 | −0.229 | 0.0008 |
| Our DFT code | r2scan+rvv10 | 500 | Na8Li8Cu10In10P12 | 18.744 | 50 | −145069.21293 | −0.829 | 0.0011 |
| Our DFT code | r2scan+rvv10 | 500 | Na8Li8Cu10In10P12 | 18.738 | 50 | −145069.21530 | −0.797 | 0.0018 |
| Our DFT code | r2scan+rvv10 | 500 | Na8Li8Cu10In10P12 | 19.086 | 50 | −145068.50827 | −1.280 | 0.0015 |
| Our DFT code | r2scan+rvv10 | 500 | Na8Li8Cu10In10P12 | 19.130 | 50 | −145068.50911 | −1.381 | 0.0014 |
| Our DFT code | r2scan+rvv10 | 500 | Na8Li8Cu10In10P12 | 19.500 | 50 | −145067.69759 | −1.130 | 0.0096 |
| Our DFT code | r2scan+rvv10 | 500 | Na8Li8Cu10In10P12 | 19.514 | 50 | −145067.72444 | −1.170 | 0.0041 |
| Our DFT code | r2scan+rvv10 | 500 | Na8Li8Cu10In10P12 | 19.521 | 50 | −145067.72762 | −1.178 | 0.0037 |
| Our DFT code | r2scan+rvv10 | 500 | Na8Li8Cu10In10P12 | 18.937 | 50 | −145068.90792 | −1.133 | 0.0016 |
| Our DFT code | r2scan+rvv10 | 500 | Na8Li8Cu10In10P12 | 19.328 | 50 | −145068.09604 | −1.154 | 0.0033 |
| Our DFT code | r2scan+rvv10 | 500 | Na8Li8Cu10In10P12 | 19.327 | 50 | −145068.10031 | −1.148 | 0.0077 |
| Our DFT code | r2scan+rvv10 | 500 | Na8Li8Cu10In10P12 | 19.333 | 50 | −145068.10099 | −1.158 | 0.0022 |
| Our DFT code | r2scan+rvv10 | 500 | Na8Li8Cu10In10P12 | 19.034 | 50 | −145068.71900 | −1.268 | 0.0015 |
| Our DFT code | r2scan+rvv10 | 500 | Na8Li8Cu10In10P12 | 19.233 | 50 | −145068.27261 | −1.499 | 0.0038 |
| Our DFT code | r2scan+rvv10 | 500 | Na8Li8Cu10In10P12 | 19.242 | 50 | −145068.27994 | −1.509 | 0.0062 |
| Our DFT code | r2scan+rvv10 | 500 | Na8Li8Cu10In10P12 | 19.237 | 50 | −145068.28035 | −1.497 | 0.0016 |
